# Thermal conductivity of the lattice: K3AgSe2O6, polymorph S699

The nominal charges in K3AgSe2O6 are K +1, Ag +1, Se +4 and O -2.

Thermal conductivity of the lattice of polymorph S699, from three-phonon and isotope scattering in the learned potential (phono3py, relaxation times, with the terms between branches)
| T (K) | Mean over directions (W/(m K)) | Share from coherence between branches |
| --- | --- | --- |
| 100 | 0.658 | 37% |
| 200 | 0.562 | 61% |
| 300 | 0.552 | 70% |
| 600 | 0.546 | 82% |
| 900 | 0.543 | 87% |

At 300 K, in W/(m K)
| Mean | Error bar | Along a | Along b | Along c | Mean with 30 nm grains |
| --- | --- | --- | --- | --- | --- |
| 0.55 | ±0.08 | 0.447 | 0.669 | 0.541 | 0.538 |

Sources of the error bar of S699, added in quadrature
| Source | Arithmetic | Change (W/(m K)) |
| --- | --- | --- |
| Mesh, carried on to an endless one | (0.552 − 0.525)/(∛(224/90) − 1) | 0.076 |
| Range of the constants | 0.518 − 0.525 | −0.007 |

Diffusivity κ/C and effusivity √(κC) of S699, from the mean conductivity and the harmonic heat capacity
| T (K) | κ (W/(m K)) | C (MJ/(m³ K)) | Diffusivity (mm²/s) | Effusivity (W √s/(m² K)) |
| --- | --- | --- | --- | --- |
| 100 | 0.658 | 1.26 | 0.523 | 910 |
| 300 | 0.552 | 1.95 | 0.283 | 1040 |
| 600 | 0.546 | 2.22 | 0.246 | 1100 |

The modes of S699 at 300 K, with medians weighted by the heat carried as particles
| Median frequency (THz) | Speed (km/s) | Lifetime (ps) | Mean free path (nm) |
| --- | --- | --- | --- |
| 1.1 | 1.46 | 1.0 | 1.5 |

Anharmonicity of S699
| T (K) | Width ÷ frequency, capped at 100%, mean by heat capacity | Heat capacity in overdamped modes | Anharmonic share of the rms force |
| --- | --- | --- | --- |
| 100 | 4.5% | 0.0% | 22% |
| 300 | 11.2% | 0.0% | 46% |
| 600 | 20.3% | 0.1% | 61% |

Limits and warnings
The bar is the mean's alone, and covers the mesh and the range of the third-order constants, but those constants weren't tested against DFT for S699. It doesn't cover the harmonic supercell's size, four-phonon scattering, the shift of frequencies with temperature or defects, which may matter more.
In S699 the modes' widths at 300 K average 11% of their frequencies, counting none as over 100%, and modes wider than their frequency hold 0.0% of the heat capacity. The theory takes the widths to be small, so the value is far rougher than its bar.
For these phonons DFT's structure of S699 was relaxed afresh in the learned potential, which changed it by 1.5% in volume and up to 1.09 Å in an atom's place. The phonons are those of the result, which can differ from the search's structure too.
In the learned potential S699 doesn't keep DFT's structure (P2/m). Relaxed and then shaken, it falls by a further 7.5 meV per atom to a distorted one (P1), and its phonons are those of that structure.
With the force constants interpolated between the supercell's own wave vectors, S699 has imaginary modes down to 0.48i THz, which are left out of any sum that meets them. At q = (−2/7, 0, −1/7) in the conventional cell's reciprocal axes, interpolation gives 0.48i THz, and a supercell that holds that wave vector gives 0.53 THz. So that mode is an artefact of the interpolation. False softness tends to overstate the atoms' thermal motion, and makes other values that hang on the lowest modes less sure.
In S699 46% of the rms force at 300 K isn't harmonic, so its values at that temperature and above are rough.
No separate long-range electric term is added to the phonons, so the splitting of longitudinal from transverse optical modes is missing at Γ and rough near it.
The values are for a perfect crystal, and assume that the phase survives at each temperature.

Wall time and hardware
The test of anharmonicity, the third-order constants and phono3py's three runs, in the learned potential, for S699 (24 atoms in the cell): 475 s on one H100 and 20 CPU cores, both shared with up to five other calculations.






Further known sources of error: the Lorentzian lines, which overstate the terms between branches.